# Excerpts of the DFT runs: K3TaNbRuO9

Calculated with VASP (r²SCAN+rVV10).

The nominal charges in K3TaNbRuO9 are K +1, Ta +5, Nb +5, Ru +5 and O -2.

VASP, the last line of OSZICAR for every state that had DFT:
polymorph F1, state S2, 60 atoms: 1 F= -.85653756E+03 E0= -.85652707E+03  d E =-.209871E-01  mag=    11.6401
    E0 / atoms = -856.52707 / 60 = -14.27545 eV
polymorph F1, state S67, 60 atoms: 1 F= -.85648812E+03 E0= -.85648812E+03  d E =-.381780E-11  mag=    12.0000
    E0 / atoms = -856.48812 / 60 = -14.27480 eV
polymorph F1, state F1-11, 45 atoms: 1 F= -.64225756E+03 E0= -.64225756E+03  d E =-.301411E-11  mag=     9.0000
    E0 / atoms = -642.25756 / 45 = -14.27239 eV
polymorph F1, state S1, 60 atoms: 1 F= -.85624733E+03 E0= -.85622943E+03  d E =-.357857E-01  mag=    11.4432
    E0 / atoms = -856.22943 / 60 = -14.27049 eV
polymorph F1, state S3, 30 atoms: 1 F= -.42811484E+03 E0= -.42810578E+03  d E =-.181181E-01  mag=     5.7564
    E0 / atoms = -428.10578 / 30 = -14.27019 eV
polymorph F1, state F1-SQS, 45 atoms: 1 F= -.64211942E+03 E0= -.64211914E+03  d E =-.547164E-03  mag=     8.9974
    E0 / atoms = -642.11914 / 45 = -14.26931 eV
polymorph F1, state F1-26, 45 atoms: 1 F= -.64210884E+03 E0= -.64210867E+03  d E =-.347657E-03  mag=     8.9984
    E0 / atoms = -642.10867 / 45 = -14.26908 eV
polymorph F2, state F2-1, 60 atoms: 1 F= -.85586689E+03 E0= -.85586689E+03  d E =-.152262E-11  mag=    12.0000
    E0 / atoms = -855.86689 / 60 = -14.26445 eV
polymorph F2, state F2-68, 60 atoms: 1 F= -.85577744E+03 E0= -.85577744E+03  d E =-.985248E-12  mag=    12.0000
    E0 / atoms = -855.77744 / 60 = -14.26296 eV
polymorph F2, state F2-528, 60 atoms: 1 F= -.85567507E+03 E0= -.85567507E+03  d E =-.150363E-17  mag=    12.0000
    E0 / atoms = -855.67507 / 60 = -14.26125 eV
polymorph F2, state F2-297, 60 atoms: 1 F= -.85566956E+03 E0= -.85566956E+03  d E =-.981521E-17  mag=    12.0000
    E0 / atoms = -855.66956 / 60 = -14.26116 eV
polymorph F3, state F3-1, 30 atoms: 1 F= -.42774106E+03 E0= -.42774106E+03  d E =-.556943E-13  mag=     6.0000
    E0 / atoms = -427.74106 / 30 = -14.25804 eV
polymorph F3, state F3-2, 30 atoms: 1 F= -.42768638E+03 E0= -.42768638E+03  d E =-.195618E-54  mag=     6.0000
    E0 / atoms = -427.68638 / 30 = -14.25621 eV
polymorph F3, state F3-6, 30 atoms: 1 F= -.42734711E+03 E0= -.42734711E+03  d E =-.893895E-13  mag=     6.0000
    E0 / atoms = -427.34711 / 30 = -14.24490 eV
polymorph S1305, state S1305, 60 atoms: 1 F= -.85374695E+03 E0= -.85374695E+03  d E =-.910485E-12  mag=    11.9999
    E0 / atoms = -853.74695 / 60 = -14.22912 eV
polymorph S1291, state S1291, 30 atoms: 1 F= -.42648814E+03 E0= -.42648814E+03  d E =-.169669E-19  mag=     6.0000
    E0 / atoms = -426.48814 / 30 = -14.21627 eV
The same for the competing phases that are in no reaction up to 1200 K:
Ru, 2 atoms: 1 F= -.49711793E+02 E0= -.49706555E+02  d E =-.104747E-01
    E0 / atoms = -49.70656 / 2 = -24.85328 eV
O2 (a lone molecule), 2 atoms: 1 F= -.11518322E+02 E0= -.11518322E+02  d E =-.866431E-29  mag=     2.0000
    E0 / atoms = -11.51832 / 2 = -5.75916 eV

VASP's OSZICAR for state S67:
       N       E                     dE             d eps       ncg     rms          rms(c)
DAV:   1     0.987163082972E+04    0.98716E+04   -0.23977E+05 21660   0.160E+03
DAV:   2     0.317394889976E+03   -0.95542E+04   -0.90216E+04 26730   0.838E+02
DAV:   3    -0.110707145778E+04   -0.14245E+04   -0.13580E+04 34800   0.312E+02
DAV:   4    -0.120457585913E+04   -0.97504E+02   -0.94762E+02 36645   0.962E+01
DAV:   5    -0.120887932898E+04   -0.43035E+01   -0.42397E+01 36915   0.199E+01
DAV:   6    -0.120918579318E+04   -0.30646E+00   -0.30422E+00 36810   0.519E+00    0.197E+02
DAV:   7    -0.884893500109E+03    0.32429E+03   -0.82513E+01 33885   0.313E+01    0.880E+01
DAV:   8    -0.853843632816E+03    0.31050E+02   -0.98874E+01 37230   0.311E+01    0.524E+01
DAV:   9    -0.856626679216E+03   -0.27830E+01   -0.13912E+01 37695   0.121E+01    0.412E+01
DAV:  10    -0.856697356336E+03   -0.70677E-01   -0.23290E+00 35145   0.605E+00    0.131E+01
DAV:  11    -0.856559669641E+03    0.13769E+00   -0.27123E+00 34125   0.735E+00    0.686E+00
DAV:  12    -0.856508651155E+03    0.51018E-01   -0.31578E-01 35820   0.239E+00    0.735E+00
DAV:  13    -0.856483690276E+03    0.24961E-01   -0.88493E-02 34245   0.976E-01    0.419E+00
DAV:  14    -0.856483371428E+03    0.31885E-03   -0.32176E-02 37260   0.515E-01    0.183E+00
DAV:  15    -0.856488235799E+03   -0.48644E-02   -0.12213E-02 32730   0.327E-01    0.569E-01
DAV:  16    -0.856488251262E+03   -0.15463E-04   -0.56304E-03 37560   0.232E-01    0.727E-01
DAV:  17    -0.856488416846E+03   -0.16558E-03   -0.55319E-04 35880   0.810E-02    0.575E-01
DAV:  18    -0.856488134896E+03    0.28195E-03   -0.35907E-04 32625   0.888E-02    0.261E-01
DAV:  19    -0.856488127558E+03    0.73380E-05   -0.10938E-04 27135   0.374E-02
   1 F= -.85648813E+03 E0= -.85648813E+03  d E =-.942660E-11  mag=    12.0000

VASP's OUTCAR for state S67, positions and forces, with the atoms in the order O O O O O O O O O O O O O O O O O O O O O O O O O O O O O O O O O O O O K K K K K K K K K K K K Nb Nb Nb Nb Ru Ru Ru Ru Ta Ta Ta Ta:
 POSITION                                       TOTAL-FORCE (eV/Angst)
 -----------------------------------------------------------------------------------
      4.41101      0.01508      9.66582         0.001872     -0.004304     -0.000024
      2.62991      5.08305      3.23728         0.007970     -0.004050     -0.000083
      0.00114      1.81430      0.80536         0.000792     -0.007700     -0.003110
     -2.64501      5.79867      6.43916         0.002650     -0.011771     -0.002695
      6.15988      2.17080      0.00417         0.014922     -0.001543     -0.001028
      0.00230     -1.78249      8.88338        -0.003178     -0.006169     -0.013573
      4.40716      3.60993      1.60882         0.002990     -0.000760      0.001705
      0.90706      2.92970      8.05336         0.037335      0.001516     -0.015814
      1.76451      3.99807      5.66278         0.000130     -0.007055     -0.009490
      2.64550      5.06440      8.05518         0.003267     -0.031417     -0.013370
     -0.91761      4.35228      4.85293         0.006648     -0.005759     -0.000732
     -0.00951      5.43800      2.41933        -0.001007     -0.008293     -0.005411
     -2.65895      2.21883      4.85091         0.002444     -0.000650      0.002670
      6.17530      5.79504      1.60724         0.013105     -0.001716     -0.002593
     -1.77859      3.29402      7.23119         0.010581     -0.014142      0.011502
      0.87786      2.91526      3.23673         0.000653      0.005959      0.003085
      4.41921      3.66432      6.45260         0.006749     -0.012467     -0.008304
      5.29997      4.70688      4.04694        -0.004719     -0.001182     -0.020044
      4.41526      0.05242      0.01157         0.004473     -0.007476     -0.000433
     -0.88746      0.74448      3.22240         0.015109     -0.002175     -0.001268
      3.53174      6.16145      0.80819        -0.000947     -0.008987     -0.005377
      2.65267      1.50725      6.45664         0.001641     -0.009128     -0.007677
     -2.64650      2.20851      9.66613         0.012462     -0.004020     -0.001101
      3.52473      2.56193      8.84948         0.007432     -0.010350      0.006462
      0.88259     -0.71570      1.61234        -0.000841     -0.010727     -0.006684
     -2.65594     -1.42238      8.05466        -0.000750     -0.007756      0.006050
     -1.77401     -0.32948      5.63852         0.002849     -0.011460      0.001979
     -0.88207      0.76487      8.06115         0.002644      0.010518      0.008465
      4.38489      0.01812      4.84738         0.018063     -0.004822     -0.002630
      5.27854      1.11350      2.39366         0.009997     -0.015856      0.014513
      2.63624     -2.10482      4.86291         0.002714     -0.008972     -0.003757
      2.66423      1.46009      1.60713        -0.002054     -0.004484      0.005813
      3.51475     -1.05057      7.23459         0.013752     -0.022014      0.021362
      6.17442     -1.42862      3.22963         0.003553     -0.011724     -0.001018
      0.90280     -0.68519      6.44265        -0.006761     -0.010577      0.007825
      1.77179      0.37582      4.05150        -0.006392     -0.003561     -0.018730
     -3.52733      4.69677      8.83973         0.004279      0.002209      0.003302
      0.00104      5.42360      7.25736        -0.002890      0.002087      0.003226
      7.04799      3.23583      2.43080        -0.001284     -0.001966     -0.001102
      1.78114      3.95843      0.79920         0.001146     -0.000220     -0.000462
      0.01832      1.81202      5.65901        -0.001739     -0.002334     -0.001453
     -1.75458      6.85729      4.05168        -0.001192      0.002351     -0.001092
      1.77185      0.37287      8.83548        -0.001591     -0.003308      0.002087
      5.27302      1.11742      7.22745         0.002430     -0.002152     -0.000098
      3.54225     -1.07191      2.42524         0.001344      0.002362     -0.000827
      5.28489      8.31325      0.78793        -0.003357      0.001749      0.003804
      3.52824      6.12610      5.65564         0.000279      0.004383     -0.002883
      3.54718      2.52056      4.07192         0.000861     -0.001961     -0.004759
     -0.86925      2.52120      8.84658        -0.033652      0.008162      0.006192
     -0.85466     -1.14125      7.26942         0.006260      0.018615      0.000300
      0.88245      4.66437      4.05282        -0.007909      0.009622      0.005318
      6.19166      0.33080      4.04285        -0.030198      0.019248     -0.009735
     -2.65135      3.95719      5.63813        -0.019845      0.027220      0.010983
      2.65520      3.24307      7.26018        -0.027469      0.024964      0.020255
      4.42803      1.77968      0.81562        -0.016537      0.020103     -0.007764
      2.65001     -0.38096      5.63146        -0.011426      0.043796      0.008317
      0.90966      1.06039      2.40989        -0.000125      0.009845      0.012439
     -0.87835      6.11914      0.79449        -0.011602      0.019490     -0.000875
      4.39915     -1.82359      8.85287        -0.018844      0.037005     -0.002403
      4.42532      5.37129      2.41863        -0.007090      0.013802      0.010745
 -----------------------------------------------------------------------------------
    total drift:                                0.001791     -0.014598     -0.001834
